# A shear to the peak of the stress for S1: Tl2GaRhF6

Its self-consistent runs, the preliminary ones and those for corrections included. Energies and band edges depend on the cutoff and k-points, and different programs and functionals share no zero. A gap that is reported also takes in k-points off these meshes
| Program | Functional | Cutoff (eV) | Cell | Å³/atom | k-points | Energy (eV) | Band edges on its mesh (eV) | Pressure (GPa) | Largest force (eV/Å) |
| --- | --- | --- | --- | --- | --- | --- | --- | --- | --- |
| Our DFT code | r2scan+rvv10 | 500 | Tl8Ga4Rh4F24 | 15.405 | 19 | −151893.93276 | 7.3509 8.2891 | −0.001 | 0.0018 |
| Our DFT code | r2scan+rvv10 | 500 | Tl8Ga4Rh4F24 | 15.405 | 52 | −151893.93281 | 7.3509 8.2698 | −0.001 | 0.0018 |
| Our DFT code | r2scan+rvv10 | 500 | Tl8Ga4Rh4F24 | 15.405 | 37 | −151893.93278 | 7.3509 8.2966 | −0.001 | 0.0017 |
| Our DFT code | r2scan+rvv10 | 500 | Tl8Ga4Rh4F24 | 15.405 | 32 | −151893.92781 | 7.3528 8.2786 | 0.001 | 0.0018 |
| Our DFT code | r2scan+rvv10 | 500 | Tl8Ga4Rh4F24 | 15.559 | 32 | −151893.91427 | 7.2279 8.1329 | −0.434 | 0.0021 |
| Our DFT code | r2scan+rvv10 | 500 | Tl8Ga4Rh4F24 | 15.559 | 32 | −151893.90639 | 7.2131 8.1339 | −0.590 | 0.0011 |
| Our DFT code | r2scan+rvv10 | 500 | Tl8Ga4Rh4F24 | 15.559 | 32 | −151893.91243 | 7.2036 8.1012 | −0.494 | 0.0016 |
| Our DFT code | r2scan+rvv10 | 500 | Tl8Ga4Rh4F24 | 15.405 | 32 | −151893.92411 | 7.3533 8.2785 | 0.011 | 0.0022 |
| Our DFT code | r2scan+rvv10 | 500 | Tl8Ga4Rh4F24 | 15.405 | 32 | −151893.92491 | 7.3530 8.2737 | −0.025 | 0.0009 |
| Our DFT code | r2scan+rvv10 | 500 | Tl8Ga4Rh4F24 | 15.404 | 32 | −151893.92790 | 7.3521 8.2786 | 0.003 | 0.0008 |
| Our DFT code | r2scan+rvv10 | 500 | Tl8Ga4Rh4F24 | 15.403 | 32 | −151893.85431 | 7.3583 8.2325 | 0.039 | 0.0003 |
| Our DFT code | r2scan+rvv10 | 500 | Tl8Ga4Rh4F24 | 15.414 | 32 | −151893.85445 | 7.3460 8.2173 | −0.001 | 0.0005 |
| Our DFT code | r2scan+rvv10 | 500 | Tl8Ga4Rh4F24 | 15.427 | 32 | −151893.62707 | 7.3377 8.1277 | 0.050 | 0.0012 |
| Our DFT code | r2scan+rvv10 | 500 | Tl8Ga4Rh4F24 | 15.435 | 32 | −151893.62721 | 7.3276 8.1132 | 0.001 | 0.0008 |
| Our DFT code | r2scan+rvv10 | 500 | Tl8Ga4Rh4F24 | 15.454 | 32 | −151893.26266 | 7.3022 8.0015 | 0.043 | 0.0011 |
| Our DFT code | r2scan+rvv10 | 500 | Tl8Ga4Rh4F24 | 15.457 | 32 | −151893.26282 | 7.2994 7.9958 | −0.001 | 0.0011 |
| Our DFT code | r2scan+rvv10 | 500 | Tl8Ga4Rh4F24 | 15.479 | 32 | −151892.79452 | 7.2610 7.8758 | −0.059 | 0.0017 |
| Our DFT code | r2scan+rvv10 | 500 | Tl8Ga4Rh4F24 | 15.450 | 32 | −151892.79436 | 7.2793 7.8971 | −0.054 | 0.0014 |
| Our DFT code | r2scan+rvv10 | 500 | Tl8Ga4Rh4F24 | 15.408 | 32 | −151892.79106 | 7.3055 7.9299 | −0.019 | 0.0017 |
| Our DFT code | r2scan+rvv10 | 500 | Tl8Ga4Rh4F24 | 15.401 | 32 | −151892.79089 | 7.3106 7.9369 | 0.002 | 0.0015 |
| Our DFT code | r2scan+rvv10 | 500 | Tl8Ga4Rh4F24 | 15.344 | 32 | −151892.29110 | 7.3627 7.8837 | 0.052 | 0.0014 |
| Our DFT code | r2scan+rvv10 | 500 | Tl8Ga4Rh4F24 | 15.370 | 32 | −151892.29445 | 7.3329 7.8552 | −0.009 | 0.0010 |
| Our DFT code | r2scan+rvv10 | 500 | Tl8Ga4Rh4F24 | 15.363 | 32 | −151892.29237 | 7.3368 7.8581 | −0.001 | 0.0011 |
| Our DFT code | r2scan+rvv10 | 500 | Tl8Ga4Rh4F24 | 15.323 | 32 | −151892.43200 | 7.3995 8.1827 | 0.979 | 0.0013 |
| Our DFT code | r2scan+rvv10 | 500 | Tl8Ga4Rh4F24 | 15.487 | 32 | −151892.66431 | 7.2695 8.1125 | 0.727 | 0.0021 |
| Our DFT code | r2scan+rvv10 | 500 | Tl8Ga4Rh4F24 | 15.679 | 32 | −151892.93373 | 7.0913 7.9947 | 0.397 | 0.0010 |
| Our DFT code | r2scan+rvv10 | 500 | Tl8Ga4Rh4F24 | 15.843 | 32 | −151893.07523 | 6.9559 7.8789 | −0.067 | 0.0014 |
| Our DFT code | r2scan+rvv10 | 500 | Tl8Ga4Rh4F24 | 15.837 | 32 | −151893.16232 | 6.9520 7.8702 | −0.004 | 0.0008 |
| Our DFT code | r2scan+rvv10 | 500 | Tl8Ga4Rh4F24 | 15.857 | 32 | −151893.19859 | 6.9374 7.8225 | −0.067 | 0.0007 |
| Our DFT code | r2scan+rvv10 | 500 | Tl8Ga4Rh4F24 | 15.849 | 32 | −151893.22190 | 6.9406 7.8300 | −0.186 | 0.0007 |
| Our DFT code | r2scan+rvv10 | 500 | Tl8Ga4Rh4F24 | 15.829 | 32 | −151893.28931 | 6.9424 7.8324 | −0.317 | 0.0010 |
| Our DFT code | r2scan+rvv10 | 500 | Tl8Ga4Rh4F24 | 15.755 | 32 | −151893.34128 | 6.9863 7.8835 | −0.201 | 0.0009 |
| Our DFT code | r2scan+rvv10 | 500 | Tl8Ga4Rh4F24 | 15.734 | 32 | −151893.35700 | 7.0153 7.9263 | −0.066 | 0.0025 |
| Our DFT code | r2scan+rvv10 | 500 | Tl8Ga4Rh4F24 | 15.717 | 32 | −151893.36040 | 7.0303 7.9512 | 0.027 | 0.0007 |
| Our DFT code | r2scan+rvv10 | 500 | Tl8Ga4Rh4F24 | 15.726 | 32 | −151893.36041 | 7.0233 7.9441 | 0.007 | 0.0008 |
| Our DFT code | r2scan+rvv10 | 500 | Tl8Ga4Rh4F24 | 15.728 | 32 | −151893.36040 | 7.0208 7.9416 | −0.000 | 0.0011 |
| Our DFT code | r2scan+rvv10 | 500 | Tl8Ga4Rh4F24 | 15.429 | 32 | −151893.03410 | 7.3066 7.9674 | 0.014 | 0.0010 |
| Our DFT code | r2scan+rvv10 | 500 | Tl8Ga4Rh4F24 | 15.437 | 32 | −151893.03541 | 7.3011 7.9616 | 0.012 | 0.0017 |
| Our DFT code | r2scan+rvv10 | 500 | Tl8Ga4Rh4F24 | 15.419 | 32 | −151892.91411 | 7.3057 7.9494 | 0.004 | 0.0015 |
